# A search for the easiest hydrolysis for S4: CuBPbBr7

Its self-consistent runs, the preliminary ones and those for corrections included. Energies and band edges depend on the cutoff and k-points, and different programs and functionals share no zero
| Program | Functional | Cutoff (eV) | Cell | Å³/atom | k-points | Energy (eV) | Pressure (GPa) | Largest force (eV/Å) |
| --- | --- | --- | --- | --- | --- | --- | --- | --- |
| VASP | r2scan+rvv10 (spin) | 500 | B2Br6 | 32.005 | 6 | −97.48827 |  | 0.0225 |
| VASP | r2scan+rvv10 | 600 | B2Br6 | 29.882 | 6 | −97.52401 | 0.000 | 0.0007 |
| VASP | r2scan+rvv10 | 600 | B2Br6 | 29.882 | 15 | −97.52440 | 0.015 | 0.0006 |
| VASP | r2scan+rvv10 (spin) | 500 | Cu1Br2 | 26.132 | 21 | −37.89992 |  | 0.0207 |
| VASP | r2scan+rvv10 (spin) | 600 | Cu1Br2 | 25.217 | 21 | −37.93072 | −0.018 | 0.0063 |
| VASP | r2scan+rvv10 (spin) | 600 | Cu1Br2 | 25.121 | 21 | −37.93105 | 0.012 | 0.0013 |
| VASP | r2scan+rvv10 (spin) | 600 | Cu1Br2 | 25.121 | 117 | −37.93084 | 0.037 | 0.0017 |
| VASP | r2scan+rvv10 | 500 | Cu1Br2 | 25.121 | 36 | −37.80992 |  | 0.0083 |
| VASP | r2scan+rvv10 (spin) | 500 | Cu1Br2 | 25.121 | 36 | −37.93491 |  | 0.0014 |
| VASP | r2scan+rvv10 (spin) | 500 | Cu2Br4 | 25.121 | 34 | −75.84621 |  | 0.0132 |
| VASP | r2scan+rvv10 (spin) | 500 | Cu1Br2 | 25.121 | 41 | −37.93496 |  | 0.0012 |
| VASP | r2scan+rvv10 (spin) | 500 | Cu2Br4 | 25.121 | 21 | −75.87162 |  | 0.0099 |
| VASP | r2scan+rvv10 (spin) | 500 | Cu2Br4 | 25.121 | 28 | −75.88803 |  | 0.0115 |
| VASP | r2scan+rvv10 (spin) | 500 | Cu1Br2 | 25.121 | 50 | −37.93508 |  | 0.0010 |
| VASP | r2scan+rvv10 (spin) | 500 | Cu2Br4 | 25.121 | 37 | −75.85666 |  | 0.0205 |
| VASP | r2scan+rvv10 (spin) | 500 | Cu1Br2 | 25.121 | 46 | −37.93512 |  | 0.0007 |
| VASP | r2scan+rvv10 (spin) | 600 | Cu2Br4 | 25.121 | 50 | −75.88122 | −0.039 | 0.0109 |
| VASP | r2scan+rvv10 (spin) | 500 | Cu1Br2 | 26.132 | 57 | −37.90015 |  | 0.0210 |
| VASP | r2scan+rvv10 (spin) | 500 | Cu2Br4 | 26.132 | 34 | −75.85753 |  | 0.0291 |
| VASP | r2scan+rvv10 (spin) | 500 | Cu1Br2 | 26.132 | 60 | −37.90014 |  | 0.0207 |
| VASP | r2scan+rvv10 (spin) | 600 | Cu2Br4 | 24.938 | 13 | −75.88659 | −0.019 | 0.0042 |
| VASP | r2scan+rvv10 (spin) | 600 | Cu2Br4 | 24.889 | 17 | −75.88864 | 0.011 | 0.0015 |
| VASP | r2scan+rvv10 (spin) | 600 | Cu2Br4 | 24.889 | 43 | −75.88855 | 0.021 | 0.0007 |
| VASP | r2scan+rvv10 (spin) | 500 | Pb4Br8 | 31.817 | 8 | −339.42451 |  | 0.0451 |
| VASP | r2scan+rvv10 | 600 | Pb4Br8 | 30.312 | 6 | −339.47095 | 0.033 | 0.0109 |
| VASP | r2scan+rvv10 | 600 | Pb4Br8 | 30.312 | 18 | −339.50761 | −0.004 | 0.0193 |
| VASP | r2scan+rvv10 | 600 | O1H2 | 650.000 | 1 | −15.06425 | −0.002 | 0.0013 |
| VASP | r2scan+rvv10 | 600 | O1H2 | 650.000 | 1 | −15.06426 | −0.002 | 0.0012 |
| VASP | r2scan+rvv10 | 600 | H1Br1 | 975.000 | 1 | −16.70240 | −0.000 | 0.0005 |
| VASP | r2scan+rvv10 (spin) | 500 | B6O9 | 9.215 | 12 | −134.32141 |  | 0.0608 |
| VASP | r2scan+rvv10 | 600 | B6O9 | 8.861 | 7 | −134.36670 | −0.094 | 0.0182 |
| VASP | r2scan+rvv10 | 600 | B6O9 | 8.861 | 28 | −134.36687 | −0.130 | 0.0183 |
